# Thermal conductivity of the lattice: Mg3TeI10, polymorph S3

The nominal charges in Mg3TeI10 are Mg +2, Te +4 and I -1.

Thermal conductivity of the lattice of polymorph S3, from three-phonon and isotope scattering in the learned potential (phono3py, relaxation times, with the terms between branches)
| T (K) | Mean over directions (W/(m K)) | Share from coherence between branches |
| --- | --- | --- |
| 100 | 2.33 | 7% |
| 200 | 1.23 | 16% |
| 300 | 0.879 | 23% |
| 600 | 0.531 | 36% |
| 900 | 0.412 | 45% |

At 300 K, in W/(m K)
| Mean | Error bar | Along a | Along b | Along c | Mean with 30 nm grains |
| --- | --- | --- | --- | --- | --- |
| 0.88 | ±0.10 | 1.28 | 1.16 | 0.293 | 0.697 |

Sources of the error bar of S3, added in quadrature
| Source | Arithmetic | Change (W/(m K)) |
| --- | --- | --- |
| Mesh, carried on to an endless one | (0.879 − 0.846)/(∛(216/84) − 1) | 0.089 |
| Range of the constants | 0.900 − 0.846 | 0.054 |

Diffusivity κ/C and effusivity √(κC) of S3, from the mean conductivity and the harmonic heat capacity
| T (K) | κ (W/(m K)) | C (MJ/(m³ K)) | Diffusivity (mm²/s) | Effusivity (W √s/(m² K)) |
| --- | --- | --- | --- | --- |
| 100 | 2.33 | 0.928 | 2.51 | 1470 |
| 300 | 0.879 | 1.12 | 0.787 | 990 |
| 600 | 0.531 | 1.14 | 0.465 | 780 |

The modes of S3 at 300 K, with medians weighted by the heat carried as particles
| Median frequency (THz) | Speed (km/s) | Lifetime (ps) | Mean free path (nm) |
| --- | --- | --- | --- |
| 1.1 | 1.29 | 7.7 | 9.3 |

Anharmonicity of S3
| T (K) | Width ÷ frequency, capped at 100%, mean by heat capacity | Heat capacity in overdamped modes | Anharmonic share of the rms force |
| --- | --- | --- | --- |
| 100 | 1.2% | 0.0% | 19% |
| 300 | 4.8% | 0.0% | 29% |
| 600 | 9.8% | 0.0% | 41% |

Limits and warnings
The bar is the mean's alone, and covers the mesh and the range of the third-order constants, but those constants weren't tested against DFT for S3. It doesn't cover the harmonic supercell's size, four-phonon scattering, the shift of frequencies with temperature or defects, which may matter more.
A finite mesh misses the longest sound waves, so these values are probably too low, perhaps by more than the bar.
The formula for the coherence counts beating within one layer, chain or molecular unit as flow, even where no force joins that unit to the next. So it can overstate the conductivity across weak bonds, and with it the mean, which the bar doesn't cover.
In S3 41% of the rms force at 600 K isn't harmonic, so its values at that temperature and above are rough.
No separate long-range electric term is added to the phonons, so the splitting of longitudinal from transverse optical modes is missing at Γ and rough near it.
The values are for a perfect crystal, and assume that the phase survives at each temperature.

Wall time and hardware
The test of anharmonicity, the third-order constants and phono3py's three runs, in the learned potential, for S3 (28 atoms in the cell): 642 s on one H100 and 20 CPU cores, both shared with up to five other calculations.


The mesh misses the longest sound waves, which its part of the bar doesn't cover. In other structures that left the conductivity
  too low as a rule, most of all when cold.

By direction the mesh's error is larger. At 300 K, the run with sampled wave vectors gives 1.43 ± 0.10, 1.25 ± 0.09 and 0.39 ±
  0.05 W/(m K) along a, b and c of S3, against 1.28, 1.16 and 0.293.